# A swap for S116: MnSn4HN3

Its self-consistent runs, the preliminary ones and those for corrections included. Energies and band edges depend on the cutoff and k-points, and different programs and functionals share no zero
| Program | Functional | Cutoff (eV) | Cell | Å³/atom | k-points | Energy (eV) | Pressure (GPa) | Largest force (eV/Å) |
| --- | --- | --- | --- | --- | --- | --- | --- | --- |
| Our DFT code | r2scan+rvv10 (spin) | 500 | Mn2Sn8N6H2 | 18.124 | 13 | −58439.61385 | −0.553 | 0.2909 |
| Our DFT code | r2scan+rvv10 (spin) | 500 | Mn2Sn8N6H2 | 18.028 | 41 | −58439.62114 | 0.001 | 0.0036 |
| Our DFT code | r2scan+rvv10 (spin) | 500 | Mn2Sn8N6H2 | 18.028 | 80 | −58439.63611 | −0.005 | 0.0451 |
| Our DFT code | r2scan+rvv10 (spin) | 500 | Sn32Mn8N24H8 | 18.028 | 10 | −233757.38265 | 0.166 | 0.0125 |
| Our DFT code | r2scan+rvv10 (spin) | 500 | Sn32Mn8N24H8 | 18.028 | 10 | −233757.35283 | 0.187 | 0.2694 |
| Our DFT code | r2scan+rvv10 (spin) | 500 | Sn32Mn8N24H8 | 18.028 | 10 | −233757.31182 | 0.070 | 0.0214 |
| Our DFT code | r2scan+rvv10 (spin) | 500 | Sn32Mn8N24H8 | 18.028 | 10 | −233757.26643 | 0.099 | 0.2301 |
| Our DFT code | r2scan+rvv10 (spin) | 500 | Sn32Mn8N24H8 | 18.028 | 10 | −233757.24737 | −0.004 | 0.0189 |
| Our DFT code | r2scan+rvv10 (spin) | 500 | Sn32Mn8N24H8 | 18.028 | 10 | −233757.28126 | −0.038 | 0.3091 |
| Our DFT code | r2scan+rvv10 (spin) | 500 | Sn32Mn8N24H8 | 18.028 | 10 | −233757.32328 | −0.049 | 0.0098 |
| Our DFT code | r2scan+rvv10 (spin) | 500 | Mn2Sn8N6H2 | 18.028 | 38 | −58439.52204 | 0.071 | 0.0857 |
| Our DFT code | r2scan+rvv10 (spin) | 500 | Mn2Sn8N6H2 | 18.028 | 80 | −58439.63611 |  |  |
| Our DFT code | r2scan+rvv10 (spin) | 500 | Mn2Sn8N6H2 | 18.028 | 242 | −58439.64358 | −0.016 | 0.0355 |
| Our DFT code | r2scan+rvv10 (spin) | 500 | Sn32Mn8N24H8 | 18.028 | 61 | −233757.57290 | 0.152 | 0.1628 |
| Our DFT code | r2scan+rvv10 (spin) | 500 | Sn32Mn8N24H8 | 18.028 | 61 | −233757.49343 | −0.082 | 0.2009 |
| Our DFT code | r2scan+rvv10 (spin) | 500 | Sn32Mn8N24H8 | 18.028 | 61 | −233757.49958 | 0.052 | 0.1780 |
| Our DFT code | r2scan+rvv10 (spin) | 500 | Mn8Sn32N24H8 | 18.028 | 10 | −233758.36037 | 0.149 | 0.0099 |
